# Adsorption in HSE06 for F1-1: K6Rb6Tl6Hg7Au7F32

Its self-consistent runs, the preliminary ones and those for corrections included. Energies and band edges depend on the program, functional, cutoff and k-points. A gap that is reported also takes in k-points off these meshes
| Program | Functional | Cutoff (eV) | Cell | Å³/atom | k-points | Energy (eV) | Band edges on its mesh (eV) | Pressure (GPa) | Largest force (eV/Å) |
| --- | --- | --- | --- | --- | --- | --- | --- | --- | --- |
| Our DFT code | r2scan+rvv10 | 500 | Rb6K6Tl6Hg7Au7F32 | 18.895 | 7 | −312470.27988 |  | −0.158 | 0.0616 |
| Our DFT code | r2scan+rvv10 | 500 | Rb6K6Tl6Hg7Au7F32 | 18.851 | 19 | −312470.29661 |  | −0.001 | 0.0106 |
| Our DFT code | r2scan+rvv10 | 500 | Rb6K6Tl6Hg7Au7F32 | 18.851 | 50 | −312470.28417 |  | 0.003 | 0.0233 |
| Our DFT code | r2scan+rvv10 | 500 | F32K6Rb6Tl6Hg7Au7 | 37.931 | 14 | −312465.96254 |  | −0.182 | 0.5219 |
| Our DFT code | r2scan+rvv10 | 500 | F32K6Rb6Tl6Hg7Au7 | 37.931 | 14 | −312465.98082 |  | −0.183 | 0.4364 |
| Our DFT code | r2scan+rvv10 | 500 | F32K6Rb6Tl6Hg7Au7H1 | 37.348 | 4 | −312483.68108 |  | −0.242 | 0.5662 |
| Our DFT code | r2scan+rvv10 | 500 | F32K6Rb6Tl6Hg7Au7 | 37.931 | 4 | −312466.02976 |  | −0.183 | 0.4347 |
| Our DFT code | r2scan+rvv10 | 500 | F32K6Rb6Tl6Hg7Au7H1 | 37.348 | 4 | −312482.43209 |  | 0.075 | 1.7285 |
| Our DFT code | r2scan+rvv10 | 500 | F32K6Rb6Tl6Hg7Au7 | 37.931 | 4 | −312466.02062 |  | −0.183 | 0.5222 |
| Our DFT code | r2scan+rvv10 | 500 | F32K6Rb6Tl6Hg7Au7H1 | 37.348 | 4 | −312483.68118 |  | −0.244 | 0.5662 |
| Our DFT code | r2scan+rvv10 | 500 | F32K6Rb6Tl6Hg7Au7H1 | 37.348 | 7 | −312483.64308 |  | −0.176 | 0.5517 |
| Our DFT code | r2scan+rvv10 | 500 | F32K6Rb6Tl6Hg7Au7 | 37.931 | 7 | −312465.96836 |  | −0.180 | 0.4276 |
| Our DFT code | r2scan+rvv10 | 500 | F32K6Rb6Tl6Hg7Au7H1 | 37.348 | 7 | −312483.64295 |  | −0.175 | 0.5514 |
| Our DFT code | r2scan+rvv10 | 500 | F32K6Rb6Tl6Hg7Au7H1 | 37.348 | 14 | −312483.62666 |  | −0.176 | 0.5081 |
| Our DFT code | r2scan+rvv10 | 500 | F32K6Rb6Tl6Hg7Au7 | 37.931 | 14 | −312465.98081 |  | −0.183 | 0.4365 |
| Our DFT code | r2scan+rvv10 | 500 | F32K6Rb6Tl6Hg7Au7 | 37.931 | 7 | −312465.97332 |  | −0.223 | 0.4831 |
| Our DFT code | r2scan+rvv10 | 500 | H2 | 975.000 | 1 | −31.80139 | −10.7587 0.1264 | 0.000 | 0.0089 |
| Our DFT code | hse06+d4 | 420 | F32K6Rb6Tl6Hg7Au7 | 37.931 | 4 | −312211.44784 |  |  | 0.5644 |
| Our DFT code | hse06+d4 | 420 | F32K6Rb6Tl6Hg7Au7H1 | 37.348 | 4 | −312229.34046 |  |  | 0.6466 |
| Our DFT code | r2scan+rvv10 | 500 | F32K6Rb6Tl6Hg7Au7H1 | 37.348 | 4 | −312483.71689 |  |  | 0.5534 |
| Our DFT code | r2scan+rvv10 | 500 | F32K6Rb6Tl6Hg7Au7H1 | 37.348 | 14 | −312483.62666 |  |  | 0.5081 |
| Our DFT code | r2scan+rvv10 | 500 | F32K6Rb6Tl6Hg7Au7 | 37.931 | 4 | −312466.02976 |  |  | 0.4347 |
| Our DFT code | r2scan+rvv10 | 500 | F32K6Rb6Tl6Hg7Au7 | 37.931 | 14 | −312465.98081 |  |  | 0.4365 |
| Our DFT code | hse06+d4 | 420 | H2 | 975.000 | 1 | −31.79663 | −11.5705 −0.0797 |  | 0.1289 |
